# The insertion of one atom for F1-1: Hf8GaMo4

Its self-consistent runs, the preliminary ones and those for corrections included. Energies and band edges depend on the cutoff and k-points, and different programs and functionals share no zero
| Program | Functional | Cutoff (eV) | Cell | Å³/atom | k-points | Energy (eV) | Pressure (GPa) | Largest force (eV/Å) |
| --- | --- | --- | --- | --- | --- | --- | --- | --- |
| VASP | r2scan+rvv10 | 600 | Hf16Mo8Ga2O1 | 19.080 | 8 | −1010.20432 | −0.484 | 0.2334 |
| VASP | r2scan+rvv10 (spin) | 600 | Hf16Mo8Ga2O1 | 19.080 | 8 | −1010.20431 | −0.486 | 0.2331 |
| VASP | r2scan+rvv10 (spin) | 600 | Hf16Mo8Ga2O1 | 19.080 | 8 | −1010.20431 | −0.484 | 0.2330 |
| VASP | r2scan+rvv10 | 600 | Hf16Mo8Ga2O1 | 19.013 | 8 | −1010.23517 | 0.006 | 0.0242 |
| VASP | r2scan+rvv10 | 600 | Hf16Mo8Ga2O1 | 18.959 | 10 | −1010.49687 | −0.585 | 0.4274 |
| VASP | r2scan+rvv10 (spin) | 600 | Hf16Mo8Ga2O1 | 18.959 | 10 | −1010.49687 | −0.585 | 0.4275 |
| VASP | r2scan+rvv10 (spin) | 600 | Hf16Mo8Ga2O1 | 18.959 | 10 | −1010.49687 | −0.585 | 0.4274 |
| VASP | r2scan+rvv10 | 600 | Hf16Mo8Ga2O1 | 18.914 | 10 | −1010.54387 | −0.027 | 0.0114 |
| VASP | r2scan+rvv10 | 600 | Hf16Mo8Ga2O1 | 18.906 | 10 | −1010.54394 | 0.031 | 0.0083 |
| VASP | r2scan+rvv10 | 600 | Hf16Mo8Ga2O1 | 18.906 | 37 | −1010.54500 | −0.002 | 0.0980 |
| VASP | r2scan+rvv10 | 600 | Hf16Mo8Ga2 | 19.583 | 7 | −998.68163 | −0.002 | 0.0025 |
| VASP | r2scan+rvv10 | 600 | Hf16Mo8Ga2 | 19.583 | 18 | −998.66058 | 0.001 | 0.1164 |
| VASP | r2scan+rvv10 (spin) | 500 | Hf4Ga2 | 19.522 | 9 | −214.81770 |  | 0.1199 |
| VASP | r2scan+rvv10 | 600 | Hf4Ga2 | 19.366 | 13 | −214.86836 | −0.094 | 0.0016 |
| VASP | r2scan+rvv10 (spin) | 500 | Hf4Ga2 | 19.366 | 27 | −214.85983 |  | 0.0186 |
| VASP | r2scan+rvv10 | 500 | Hf4Ga2 | 19.366 | 27 | −214.85984 |  | 0.0176 |
| VASP | r2scan+rvv10 | 600 | Hf4Ga2 | 19.366 | 46 | −214.87081 | −0.157 | 0.0031 |
| VASP | r2scan+rvv10 (spin) | 500 | Hf2Mo4 | 17.834 | 8 | −202.64188 |  | 0.0000 |
| VASP | r2scan+rvv10 | 600 | Hf2Mo4 | 17.786 | 8 | −202.68257 | 0.049 | 0.0000 |
| VASP | r2scan+rvv10 (spin) | 500 | Hf2Mo4 | 17.786 | 16 | −202.53816 |  | 0.0000 |
| VASP | r2scan+rvv10 | 500 | Hf2Mo4 | 17.786 | 16 | −202.53817 |  | 0.0000 |
| VASP | r2scan+rvv10 | 600 | Hf2Mo4 | 17.786 | 22 | −202.56406 | −0.095 | 0.0000 |
| VASP | r2scan+rvv10 (spin) | 500 | Hf6O1 | 19.437 | 13 | −296.96497 |  | 0.2470 |
| VASP | r2scan+rvv10 | 600 | Hf6O1 | 19.194 | 14 | −296.97027 | 0.149 | 0.0198 |
| VASP | r2scan+rvv10 (spin) | 500 | Hf6O1 | 19.194 | 37 | −296.96123 |  | 0.0636 |
| VASP | r2scan+rvv10 | 500 | Hf6O1 | 19.194 | 37 | −296.96123 |  | 0.0637 |
| VASP | r2scan+rvv10 | 600 | Hf6O1 | 19.194 | 52 | −296.99787 | 0.031 | 0.0560 |
| VASP | r2scan+rvv10 (spin) | 500 | Hf12O2 | 19.456 | 8 | −594.06934 |  | 0.1586 |
| VASP | r2scan+rvv10 | 600 | Hf12O2 | 19.170 | 9 | −594.12745 | 0.005 | 0.0044 |
| VASP | r2scan+rvv10 (spin) | 500 | Hf12O2 | 19.170 | 24 | −594.08292 |  | 0.0259 |
| VASP | r2scan+rvv10 | 500 | Hf12O2 | 19.170 | 24 | −594.08292 |  | 0.0263 |
| VASP | r2scan+rvv10 | 600 | Hf12O2 | 19.170 | 28 | −594.13992 | −0.025 | 0.0182 |
